# More states and competing phases in DFT: KRbTlP3O9

DFT here is VASP in r²SCAN+rVV10.

S2, as DFT relaxed it:
P-1; a 7.574, b 10.367, c 11.903, α 85.3, β 84.3, γ 87.2
K 2i 0.526 0.190 0.590
K 2i 0.202 0.524 0.589
Rb 2i 0.935 0.287 0.085
Rb 2i 0.594 0.619 0.098
Tl 2i 0.724 0.040 0.908
Tl 2i 0.124 0.141 0.412
P 2i 0.290 0.891 0.674
P 2i 0.450 0.227 0.182
P 2i 0.374 0.434 0.333
P 2i 0.204 0.107 0.813
P 2i 0.937 0.233 0.676
P 2i 0.115 0.549 0.185
O 2i 0.486 0.872 0.717
O 2i 0.479 0.367 0.226
O 2i 0.177 0.459 0.293
O 2i 0.178 0.964 0.775
O 2i 0.838 0.112 0.680
O 2i 0.257 0.206 0.181
O 2i 0.792 0.236 0.327
O 2i 0.396 0.132 0.813
O 2i 0.311 0.980 0.569
O 2i 0.571 0.218 0.077
O 2i 0.355 0.340 0.435
O 2i 0.080 0.122 0.917
O 2i 0.137 0.200 0.709
O 2i 0.154 0.692 0.217
O 2i 0.539 0.442 0.661
O 2i 0.920 0.534 0.188
O 2i 0.953 0.323 0.573
O 2i 0.233 0.525 0.081
K has 7 O at 2.70–3.13 Å; Rb has 7 or 8 O at 2.85–3.41 Å; Tl has 7 O at 2.82–3.19 Å; P has 4 O at 1.48–1.62 Å.

The relaxation of S2 on the coarser k-mesh, printed by the script:
step   energy/eV  volume/Å³  force/(eV/Å)  pressure/GPa  cycles
   1   -760.0717      935.7         0.289         0.719      15
   2  -760.06302    917.105        0.2991         1.394      16
   3   -760.1153      928.7        0.0289        -0.149      27
   4   -760.1167    926.079        0.0345        -0.014      19

VASP's OSZICAR for S2, on the final 3×3×2 k-mesh:
       N       E                     dE             d eps       ncg     rms          rms(c)
DAV:   1    -0.760152984181E+03   -0.76015E+03   -0.11401E+01  7530   0.178E+01    0.451E+00
DAV:   2    -0.760132379208E+03    0.20605E-01   -0.12396E+00  9345   0.463E+00    0.606E+00
DAV:   3    -0.760134059013E+03   -0.16798E-02   -0.11657E-01 10485   0.131E+00    0.375E+00
DAV:   4    -0.760119895692E+03    0.14163E-01   -0.36068E-02 10455   0.104E+00    0.209E+00
DAV:   5    -0.760116536871E+03    0.33588E-02   -0.24152E-02 10470   0.794E-01    0.176E+00
DAV:   6    -0.760116633895E+03   -0.97024E-04   -0.68984E-03 10275   0.330E-01    0.132E+00
DAV:   7    -0.760116378819E+03    0.25508E-03   -0.11411E-03 10455   0.137E-01    0.104E+00
DAV:   8    -0.760116384165E+03   -0.53469E-05   -0.28531E-04 10365   0.638E-02    0.108E+00
DAV:   9    -0.760116359643E+03    0.24523E-04   -0.39968E-05  5805   0.314E-02    0.977E-01
DAV:  10    -0.760116155627E+03    0.20402E-03   -0.54085E-04  8220   0.119E-01    0.504E-01
DAV:  11    -0.760116158090E+03   -0.24630E-05   -0.19420E-04  7680   0.537E-02    0.428E-01
DAV:  12    -0.760116147858E+03    0.10232E-04   -0.16782E-05  4815   0.214E-02
   1 F= -.76011615E+03 E0= -.76011615E+03  d E =-.624564E-16

S1584, as DFT relaxed it:
P1; a 7.462, b 8.194, c 8.276, α 99.0, β 92.8, γ 93.5
K 0.531 0.615 0.348
K 0.197 0.955 0.678
Rb 0.993 0.811 0.125
Rb 0.337 0.487 0.788
Tl 0.863 0.284 0.026
Tl 0.679 0.151 0.458
P 0.683 0.907 0.750
P 0.828 0.581 0.725
P 0.354 0.248 0.089
P 0.485 0.915 0.049
P 0.027 0.576 0.429
P 0.171 0.245 0.397
O 0.758 0.749 0.821
O 0.599 0.995 0.915
O 0.505 0.368 0.067
O 0.676 0.475 0.633
O 0.948 0.517 0.847
O 0.214 0.198 0.954
O 0.427 0.086 0.152
O 0.268 0.329 0.256
O 0.184 0.686 0.401
O 0.324 0.816 0.963
O 0.608 0.845 0.162
O 0.877 0.536 0.300
O 0.089 0.410 0.491
O 0.952 0.662 0.600
O 0.837 0.021 0.720
O 0.022 0.124 0.321
O 0.307 0.198 0.515
O 0.540 0.852 0.619
K has 7 O at 2.66–2.97 Å; Rb has 7 O at 2.80–3.05 Å; Tl has 7 O at 2.65–3.22 Å; P has 4 O at 1.48–1.63 Å.

The relaxation of S1584 on the coarser k-mesh, printed by the script:
step   energy/eV  volume/Å³  force/(eV/Å)  pressure/GPa  cycles
   1  -379.58421    502.501        0.2973          0.73      11
   2  -379.57735    492.511        0.3051         1.345      20
   3  -379.60591    498.671        0.0698        -0.056      27
   4  -379.60649    497.976        0.0333        -0.041      19

VASP's OSZICAR for S1584, on the final 3×3×3 k-mesh:
       N       E                     dE             d eps       ncg     rms          rms(c)
DAV:   1    -0.379909473202E+03   -0.37991E+03   -0.10947E+01  6424   0.296E+01    0.656E+01
DAV:   2    -0.379650830627E+03    0.25864E+00   -0.18572E+00  6512   0.111E+01    0.425E+01
DAV:   3    -0.379683366834E+03   -0.32536E-01   -0.12016E+00  7360   0.821E+00    0.121E+01
DAV:   4    -0.379600412885E+03    0.82954E-01   -0.44013E-01  6688   0.609E+00    0.569E+00
DAV:   5    -0.379611182897E+03   -0.10770E-01   -0.14715E-01  7048   0.157E+00    0.423E+00
DAV:   6    -0.379607337876E+03    0.38450E-02   -0.20052E-02  7504   0.978E-01    0.146E+00
DAV:   7    -0.379607245195E+03    0.92681E-04   -0.96859E-03  7496   0.624E-01    0.137E+00
DAV:   8    -0.379607204571E+03    0.40624E-04   -0.16432E-03  7008   0.230E-01    0.640E-01
DAV:   9    -0.379607179276E+03    0.25295E-04   -0.60330E-04  7672   0.145E-01    0.156E-01
DAV:  10    -0.379607190588E+03   -0.11312E-04   -0.12157E-04  5920   0.581E-02    0.807E-02
DAV:  11    -0.379607195133E+03   -0.45444E-05   -0.27337E-05  4280   0.370E-02
   1 F= -.37960720E+03 E0= -.37960720E+03  d E =-.761280-124

S1535, as DFT relaxed it:
P1; a 7.464, b 8.196, c 8.277, α 99.0, β 92.8, γ 93.4
K 0.531 0.615 0.347
K 0.197 0.955 0.678
Rb 0.993 0.811 0.125
Rb 0.337 0.487 0.788
Tl 0.863 0.284 0.026
Tl 0.679 0.151 0.458
P 0.683 0.907 0.750
P 0.829 0.581 0.726
P 0.354 0.248 0.089
P 0.485 0.915 0.049
P 0.027 0.577 0.429
P 0.171 0.245 0.397
O 0.758 0.749 0.821
O 0.599 0.995 0.915
O 0.505 0.368 0.067
O 0.676 0.475 0.634
O 0.948 0.517 0.847
O 0.214 0.198 0.954
O 0.427 0.086 0.152
O 0.268 0.329 0.256
O 0.184 0.686 0.401
O 0.325 0.816 0.964
O 0.608 0.845 0.162
O 0.877 0.536 0.300
O 0.089 0.410 0.491
O 0.952 0.662 0.600
O 0.837 0.021 0.720
O 0.022 0.124 0.321
O 0.307 0.198 0.515
O 0.540 0.852 0.619
K has 7 O at 2.66–2.98 Å; Rb has 7 O at 2.80–3.05 Å; Tl has 7 O at 2.66–3.22 Å; P has 4 O at 1.48–1.63 Å.

The relaxation of S1535 on the coarser k-mesh, printed by the script:
step   energy/eV  volume/Å³  force/(eV/Å)  pressure/GPa  cycles
   1  -379.58421    502.501        0.2973          0.73      11
   2  -379.57741    492.511        0.3042         1.343      20
   3  -379.60595    498.705         0.068        -0.043      28
   4  -379.60657    498.228        0.0299        -0.038      35

VASP's OSZICAR for S1535, on the final 3×3×3 k-mesh:
       N       E                     dE             d eps       ncg     rms          rms(c)
DAV:   1    -0.379693687609E+03   -0.37969E+03   -0.82511E+00  6272   0.246E+01    0.618E+01
DAV:   2    -0.379669318504E+03    0.24369E-01   -0.13977E+00  6728   0.770E+00    0.424E+01
DAV:   3    -0.379660326280E+03    0.89922E-02   -0.79783E-01  7408   0.775E+00    0.263E+01
DAV:   4    -0.379604697116E+03    0.55629E-01   -0.31436E-01  6464   0.489E+00    0.534E+00
DAV:   5    -0.379607917574E+03   -0.32205E-02   -0.94521E-02  7552   0.135E+00    0.582E-01
DAV:   6    -0.379607627614E+03    0.28996E-03   -0.85239E-03  7560   0.537E-01    0.191E+00
DAV:   7    -0.379607454514E+03    0.17310E-03   -0.36413E-03  7488   0.410E-01    0.123E+00
DAV:   8    -0.379607325179E+03    0.12934E-03   -0.10423E-03  6424   0.185E-01    0.898E-01
DAV:   9    -0.379607304133E+03    0.21046E-04   -0.40374E-04  7528   0.142E-01    0.225E-01
DAV:  10    -0.379607306588E+03   -0.24545E-05   -0.75464E-05  5264   0.539E-02
   1 F= -.37960731E+03 E0= -.37960731E+03  d E =-.396373E-18

S1501, as DFT relaxed it:
P1; a 4.517, b 10.744, c 10.878, α 71.3, β 89.6, γ 89.8
K 0.732 0.197 0.461
K 0.705 0.525 0.795
Rb 0.211 0.830 0.518
Rb 0.728 0.867 0.125
Tl 0.216 0.505 0.182
Tl 0.254 0.164 0.853
P 0.273 0.091 0.238
P 0.683 0.569 0.443
P 0.180 0.407 0.575
P 0.765 0.911 0.761
P 0.264 0.748 0.895
P 0.774 0.251 0.103
O 0.236 0.129 0.357
O 0.204 0.954 0.243
O 0.608 0.116 0.183
O 0.850 0.432 0.517
O 0.757 0.612 0.303
O 0.715 0.660 0.521
O 0.205 0.446 0.695
O 0.257 0.271 0.582
O 0.350 0.513 0.455
O 0.598 0.774 0.838
O 0.697 0.949 0.621
O 0.731 0.005 0.836
O 0.231 0.784 0.015
O 0.192 0.611 0.899
O 0.099 0.854 0.775
O 0.108 0.196 0.117
O 0.702 0.287 0.963
O 0.738 0.348 0.175
K has 7 O at 2.62–3.02 Å; Rb has 7 O at 2.80–3.13 Å; Tl has 7 O at 2.76–3.22 Å; P has 4 O at 1.48–1.63 Å.

The relaxation of S1501 on the coarser k-mesh, printed by the script:
step   energy/eV  volume/Å³  force/(eV/Å)  pressure/GPa  cycles
   1  -379.58484    503.384        0.2995         0.713      14
   2  -379.57728    493.378         0.316         1.354      23
   3  -379.60471    500.076        0.0559        -0.063      18
   4   -379.6046    500.056        0.0355        -0.062      23

VASP's OSZICAR for S1501, on the final 5×3×3 k-mesh:
       N       E                     dE             d eps       ncg     rms          rms(c)
DAV:   1    -0.379798286930E+03   -0.37980E+03   -0.84711E+00 10876   0.230E+01    0.592E+01
DAV:   2    -0.379733151778E+03    0.65135E-01   -0.16410E+00 10292   0.876E+00    0.365E+01
DAV:   3    -0.379627333856E+03    0.10582E+00   -0.62474E-01 11628   0.734E+00    0.767E+00
DAV:   4    -0.379616152036E+03    0.11182E-01   -0.16664E-01  9908   0.307E+00    0.134E+00
DAV:   5    -0.379610280148E+03    0.58719E-02   -0.82102E-02 12572   0.148E+00    0.161E+00
DAV:   6    -0.379609498825E+03    0.78132E-03   -0.16519E-02 12196   0.963E-01    0.314E+00
DAV:   7    -0.379605852492E+03    0.36463E-02   -0.88891E-03 11860   0.836E-01    0.102E+00
DAV:   8    -0.379605856251E+03   -0.37597E-05   -0.27330E-03 10508   0.421E-01    0.198E-01
DAV:   9    -0.379606045459E+03   -0.18921E-03   -0.25587E-03 12492   0.282E-01    0.202E-01
DAV:  10    -0.379605799189E+03    0.24627E-03   -0.54473E-04 11756   0.258E-01    0.336E-01
DAV:  11    -0.379605810434E+03   -0.11244E-04   -0.32365E-04 11148   0.862E-02    0.602E-02
DAV:  12    -0.379605812577E+03   -0.21436E-05   -0.44831E-05  8164   0.382E-02
   1 F= -.37960581E+03 E0= -.37960581E+03  d E =-.122980E-38

S1517, as DFT relaxed it:
P1; a 4.554, b 10.576, c 21.218, α 100.4, β 90.1, γ 90.0
K 0.788 0.578 0.788
K 0.794 0.109 0.922
K 0.774 0.096 0.252
K 0.282 0.901 0.429
Rb 0.286 0.438 0.231
Rb 0.244 0.428 0.559
Rb 0.740 0.560 0.448
Rb 0.295 0.900 0.093
Tl 0.788 0.098 0.590
Tl 0.277 0.909 0.758
Tl 0.291 0.439 0.899
Tl 0.788 0.572 0.118
P 0.750 0.726 0.965
P 0.325 0.298 0.718
P 0.828 0.204 0.784
P 0.215 0.805 0.568
P 0.719 0.712 0.634
P 0.246 0.823 0.901
P 0.720 0.182 0.442
P 0.327 0.813 0.240
P 0.825 0.727 0.308
P 0.245 0.284 0.045
P 0.745 0.195 0.112
P 0.221 0.267 0.374
O 0.784 0.598 0.923
O 0.743 0.295 0.495
O 0.422 0.781 0.960
O 0.155 0.198 0.755
O 0.293 0.431 0.755
O 0.256 0.267 0.648
O 0.757 0.070 0.791
O 0.802 0.308 0.841
O 0.655 0.245 0.724
O 0.390 0.765 0.627
O 0.290 0.939 0.561
O 0.316 0.251 0.975
O 0.751 0.581 0.595
O 0.785 0.738 0.704
O 0.891 0.814 0.599
O 0.923 0.833 0.934
O 0.321 0.957 0.895
O 0.263 0.720 0.844
O 0.796 0.053 0.456
O 0.816 0.744 0.035
O 0.395 0.168 0.412
O 0.156 0.779 0.301
O 0.254 0.944 0.230
O 0.302 0.703 0.185
O 0.791 0.593 0.274
O 0.757 0.761 0.378
O 0.655 0.824 0.269
O 0.417 0.187 0.083
O 0.275 0.418 0.080
O 0.236 0.702 0.510
O 0.813 0.062 0.121
O 0.775 0.302 0.168
O 0.917 0.230 0.051
O 0.895 0.209 0.380
O 0.244 0.400 0.411
O 0.292 0.238 0.305
K has 6 or 8 O at 2.68–3.07 Å; Rb has 7 or 8 O at 2.77–3.24 Å; Tl has 6 to 8 O at 2.76–3.27 Å; P has 4 O at 1.48–1.63 Å.

The relaxation of S1517 on the coarser k-mesh, printed by the script:
step   energy/eV  volume/Å³  force/(eV/Å)  pressure/GPa  cycles
   1  -759.18529   1004.366        0.3359         0.644      14
   2  -759.18191    984.401        0.3277         1.143      45
   3  -759.23403    997.081        0.2528        -0.191      32
   4  -759.23941    994.572        0.2177        -0.104      23
   5  -759.24475    996.995        0.1075        -0.033      21
   6  -759.24801    997.233        0.0899        -0.105      16
   7  -759.25023     996.82        0.0817         -0.07      25
   8    -759.252    999.118        0.1798        -0.135      21
   9  -759.25421   1001.284        0.3636         -0.24      26
  10  -759.26225   1003.287        0.4611        -0.258      22
  11  -759.26677   1003.279        0.4555         0.096      18
  12  -759.28417   1002.148        0.5942        -0.002      22
  13  -759.16821    1002.32        1.6308         0.026      15
  14  -759.23022   1005.054        0.7008         -0.36      14
  15  -759.28198   1005.076        0.4886        -0.045      17
  16  -759.30855   1005.488        0.4435        -0.144      22
  17  -759.29206   1005.976        0.8466         -0.41      19
  18  -759.29515   1003.801        0.4226         0.065      19
  19  -759.32396   1006.415        0.1371        -0.092      18
  20  -759.32336   1007.936         0.319         -0.25      21
  21  -759.33063   1005.958        0.1181        -0.072      22
  22  -759.32898    1007.83        0.4805         -0.22      25
  23  -759.33373   1007.254         0.121         -0.07      22
  24  -759.33386    1008.45        0.2345        -0.118      17
  25  -759.33582   1007.583        0.1156        -0.073      42
  26   -759.3344   1009.217         0.139        -0.101      23
  27  -759.33605   1008.309        0.0668        -0.056      20
  28  -759.33618   1008.276        0.0506        -0.057      20
  29  -759.33592   1008.276        0.0516        -0.068      14
  30  -759.30421    988.235        0.0558         0.552      25
  31  -759.33664   1005.885        0.0552        -0.016       5
  32  -759.33708   1005.101        0.0108         0.019      22

VASP's OSZICAR for S1517, on the final 5×3×1 k-mesh:
       N       E                     dE             d eps       ncg     rms          rms(c)
DAV:   1    -0.760049977404E+03   -0.76005E+03   -0.18514E+01  7680   0.305E+01    0.598E+01
DAV:   2    -0.759554125479E+03    0.49585E+00   -0.43897E+00  6950   0.126E+01    0.372E+01
DAV:   3    -0.759515546618E+03    0.38579E-01   -0.32112E+00  8120   0.101E+01    0.967E+00
DAV:   4    -0.759336110370E+03    0.17944E+00   -0.94010E-01  7350   0.649E+00    0.278E+00
DAV:   5    -0.759365718326E+03   -0.29608E-01   -0.59922E-01  8330   0.250E+00    0.214E+00
DAV:   6    -0.759346709154E+03    0.19009E-01   -0.10662E-01  8300   0.192E+00    0.287E+00
DAV:   7    -0.759348892590E+03   -0.21834E-02   -0.24814E-02  7330   0.458E-01    0.345E+00
DAV:   8    -0.759343069502E+03    0.58231E-02   -0.54874E-03  8200   0.546E-01    0.138E+00
DAV:   9    -0.759341201950E+03    0.18676E-02   -0.16746E-02  7960   0.867E-01    0.199E+00
DAV:  10    -0.759341453192E+03   -0.25124E-03   -0.61822E-03  7030   0.272E-01    0.211E+00
DAV:  11    -0.759341114465E+03    0.33873E-03   -0.77731E-04  8520   0.991E-02    0.211E+00
DAV:  12    -0.759342160407E+03   -0.10459E-02   -0.59608E-04  7850   0.150E-01    0.211E+00
DAV:  13    -0.759343471059E+03   -0.13107E-02   -0.13252E-03  7970   0.269E-01    0.295E+00
DAV:  14    -0.759342448918E+03    0.10221E-02   -0.55803E-04  6980   0.125E-01    0.274E+00
DAV:  15    -0.759341440344E+03    0.10086E-02   -0.60287E-04  7770   0.105E-01    0.250E+00
DAV:  16    -0.759338756643E+03    0.26837E-02   -0.53710E-03  8030   0.429E-01    0.970E-01
DAV:  17    -0.759338586568E+03    0.17008E-03   -0.12240E-03  7250   0.145E-01    0.678E-01
DAV:  18    -0.759338389098E+03    0.19747E-03   -0.20092E-03  8080   0.250E-01    0.343E-01
DAV:  19    -0.759338384072E+03    0.50265E-05   -0.28352E-04  6850   0.104E-01    0.262E-01
DAV:  20    -0.759338627576E+03   -0.24350E-03   -0.14654E-03  7720   0.231E-01    0.595E-01
DAV:  21    -0.759338676826E+03   -0.49251E-04   -0.34826E-04  6790   0.587E-02    0.679E-01
DAV:  22    -0.759338510749E+03    0.16608E-03   -0.88911E-05  5710   0.645E-02    0.539E-01
DAV:  23    -0.759338351006E+03    0.15974E-03   -0.51365E-04  7850   0.108E-01    0.193E-01
DAV:  24    -0.759338342837E+03    0.81692E-05   -0.49123E-05  3840   0.311E-02
   1 F= -.75933834E+03 E0= -.75933834E+03  d E =-.537293E-30

S1524, as DFT relaxed it:
P1; a 7.332, b 8.308, c 8.324, α 98.5, β 92.3, γ 93.3
K 0.433 0.715 0.453
K 0.101 0.048 0.782
Rb 0.236 0.576 0.895
Rb 0.906 0.919 0.229
Tl 0.568 0.248 0.559
Tl 0.764 0.389 0.119
P 0.276 0.310 0.166
P 0.085 0.317 0.471
P 0.956 0.648 0.500
P 0.757 0.657 0.798
P 0.619 0.983 0.824
P 0.424 0.986 0.127
O 0.173 0.306 0.632
O 0.090 0.506 0.442
O 0.226 0.251 0.337
O 0.113 0.283 0.051
O 0.380 0.472 0.194
O 0.900 0.237 0.422
O 0.835 0.646 0.963
O 0.763 0.847 0.771
O 0.913 0.598 0.676
O 0.785 0.631 0.394
O 0.072 0.803 0.519
O 0.576 0.576 0.738
O 0.500 0.965 0.290
O 0.423 0.178 0.112
O 0.587 0.942 0.005
O 0.447 0.952 0.721
O 0.727 0.142 0.832
O 0.246 0.904 0.059
K has 7 O at 2.67–2.97 Å; Rb has 7 O at 2.86–3.09 Å; Tl has 7 O at 2.69–3.14 Å; P has 4 O at 1.48–1.62 Å.

The relaxation of S1524 on the coarser k-mesh, printed by the script:
step   energy/eV  volume/Å³  force/(eV/Å)  pressure/GPa  cycles
   1  -379.58411    503.084        0.2993         0.732      13
   2  -379.57573    493.083        0.3053         1.369      21
   3  -379.60418    499.986        0.0379        -0.052      16

VASP's OSZICAR for S1524, on the final 3×3×3 k-mesh:
       N       E                     dE             d eps       ncg     rms          rms(c)
DAV:   1    -0.379769497992E+03   -0.37977E+03   -0.89099E+00  6472   0.205E+01    0.664E+01
DAV:   2    -0.379672918614E+03    0.96579E-01   -0.14874E+00  6504   0.707E+00    0.436E+01
DAV:   3    -0.379634977738E+03    0.37941E-01   -0.73295E-01  7056   0.662E+00    0.163E+01
DAV:   4    -0.379604274460E+03    0.30703E-01   -0.21298E-01  6320   0.349E+00    0.428E+00
DAV:   5    -0.379605758944E+03   -0.14845E-02   -0.61892E-02  7472   0.117E+00    0.242E+00
DAV:   6    -0.379605106367E+03    0.65258E-03   -0.74226E-03  7568   0.560E-01    0.704E-01
DAV:   7    -0.379604848305E+03    0.25806E-03   -0.41322E-03  7360   0.490E-01    0.192E+00
DAV:   8    -0.379604817236E+03    0.31069E-04   -0.13688E-03  6888   0.251E-01    0.644E-01
DAV:   9    -0.379604850397E+03   -0.33161E-04   -0.72156E-04  7648   0.158E-01    0.845E-02
DAV:  10    -0.379604856551E+03   -0.61538E-05   -0.14973E-04  6648   0.698E-02    0.284E-01
DAV:  11    -0.379604851066E+03    0.54846E-05   -0.29020E-05  4200   0.497E-02
   1 F= -.37960485E+03 E0= -.37960485E+03  d E =-.128815E-21

S1615, as DFT relaxed it:
Pc; a 4.510, b 12.308, c 18.329, α 90.0, β 103.8, γ 90.0
K 2a 0.565 0.394 0.335
K 2a 0.063 0.106 0.333
Rb 2a 0.734 0.902 0.501
Rb 2a 0.250 0.606 0.509
Tl 2a 0.882 0.382 0.668
Tl 2a 0.374 0.112 0.662
P 2a 0.441 0.172 0.168
P 2a 0.160 0.333 0.493
P 2a 0.658 0.179 0.490
P 2a 0.612 0.317 0.839
P 2a 0.103 0.164 0.830
P 2a 0.946 0.323 0.174
O 2a 0.489 0.143 0.249
O 2a 0.823 0.587 0.621
O 2a 0.751 0.213 0.148
O 2a 0.306 0.217 0.480
O 2a 0.166 0.407 0.429
O 2a 0.282 0.371 0.572
O 2a 0.777 0.136 0.568
O 2a 0.662 0.110 0.424
O 2a 0.808 0.296 0.482
O 2a 0.427 0.205 0.817
O 2a 0.487 0.403 0.783
O 2a 0.139 0.879 0.407
O 2a 0.656 0.663 0.421
O 2a 0.970 0.093 0.764
O 2a 0.932 0.280 0.822
O 2a 0.256 0.286 0.152
O 2a 0.309 0.907 0.608
O 2a 0.992 0.338 0.257
K has 6 or 8 O at 2.66–3.15 Å; Rb has 7 or 8 O at 2.80–3.27 Å; Tl has 6 O at 2.65–3.08 Å; P has 4 O at 1.48–1.62 Å.

The relaxation of S1615 on the coarser k-mesh, printed by the script:
step   energy/eV  volume/Å³  force/(eV/Å)  pressure/GPa  cycles
   1  -759.08568   1001.204        0.2979         0.721      12
   2  -759.08852    984.018        0.3234         1.165      31
   3  -759.14115    988.636        0.0859        -0.043      19
   4    -759.142    994.549        0.0843        -0.268      25
   5   -759.1478     991.21        0.0318         -0.12      30
   6  -759.14832    986.527        0.0897         -0.01      28
   7  -759.15012    988.082        0.0313        -0.059      19

VASP's OSZICAR for S1615, on the final 5×2×2 k-mesh:
       N       E                     dE             d eps       ncg     rms          rms(c)
DAV:   1    -0.760246519397E+03   -0.76025E+03   -0.21955E+01 11520   0.295E+01    0.727E+01
DAV:   2    -0.759563385143E+03    0.68313E+00   -0.44336E+00 10005   0.139E+01    0.436E+01
DAV:   3    -0.759308056806E+03    0.25533E+00   -0.32226E+00 12315   0.103E+01    0.850E+00
DAV:   4    -0.759177142251E+03    0.13091E+00   -0.81616E-01 10905   0.576E+00    0.209E+00
DAV:   5    -0.759187310923E+03   -0.10169E-01   -0.56082E-01 12435   0.253E+00    0.242E+00
DAV:   6    -0.759174295843E+03    0.13015E-01   -0.14603E-01 12405   0.219E+00    0.419E+00
DAV:   7    -0.759171520181E+03    0.27757E-02   -0.81426E-02 12810   0.130E+00    0.499E+00
DAV:   8    -0.759156974998E+03    0.14545E-01   -0.24215E-02 11925   0.101E+00    0.855E-01
DAV:   9    -0.759156180294E+03    0.79470E-03   -0.13327E-02 12645   0.436E-01    0.577E-01
DAV:  10    -0.759156167009E+03    0.13285E-04   -0.15180E-03 12435   0.161E-01    0.259E-01
DAV:  11    -0.759155990537E+03    0.17647E-03   -0.55454E-04 11415   0.141E-01    0.964E-02
DAV:  12    -0.759156004206E+03   -0.13669E-04   -0.38509E-04 12195   0.684E-02    0.323E-02
DAV:  13    -0.759156007508E+03   -0.33018E-05   -0.27857E-05  6285   0.268E-02
   1 F= -.75915601E+03 E0= -.75915601E+03  d E =-.243527E-69

KPO3, as DFT relaxed it:
P21/c; a 6.146, b 4.108, c 12.423, α 90.0, β 112.1, γ 90.0
K 4e 0.687 0.148 0.908
P 4e 0.147 0.489 0.824
O 4e 0.363 0.652 0.825
O 4e 0.145 0.324 0.930
O 4e 0.929 0.760 0.285
K has 7 O at 2.71–3.01 Å; P has 4 O at 1.48–1.62 Å.

The relaxation of KPO3 on the coarser k-mesh, printed by the script:
step   energy/eV  volume/Å³  force/(eV/Å)  pressure/GPa  cycles
   1  -186.96812    302.163        0.0698        -1.087       9
   2   -187.0006    296.159        0.0704        -0.495      10
   3   -187.0215    290.396        0.0274         0.082      13
   4  -187.02268    290.626        0.0187         0.009      11

VASP's OSZICAR for KPO3, on the final 6×4×2 k-mesh:
       N       E                     dE             d eps       ncg     rms          rms(c)
DAV:   1    -0.187059212539E+03   -0.18706E+03   -0.34171E+00  5854   0.143E+01    0.215E+00
DAV:   2    -0.187023146857E+03    0.36066E-01   -0.34263E-01  7440   0.441E+00    0.202E+00
DAV:   3    -0.187022904583E+03    0.24227E-03   -0.46051E-02  7550   0.118E+00    0.166E+00
DAV:   4    -0.187023175376E+03   -0.27079E-03   -0.80374E-03  7024   0.702E-01    0.382E-01
DAV:   5    -0.187022731887E+03    0.44349E-03   -0.45716E-03  6822   0.417E-01    0.227E-01
DAV:   6    -0.187022757970E+03   -0.26083E-04   -0.11613E-03  6968   0.188E-01    0.130E-01
DAV:   7    -0.187022704174E+03    0.53796E-04   -0.10337E-04  6928   0.969E-02    0.574E-02
DAV:   8    -0.187022695139E+03    0.90349E-05   -0.64992E-05  6896   0.484E-02    0.252E-02
DAV:   9    -0.187022695161E+03   -0.21912E-07   -0.29888E-06  3576   0.185E-02
   1 F= -.18702270E+03 E0= -.18702270E+03  d E =-.124010E-31
